# Ordering by a cluster expansion and Monte Carlo: Si3Sn2Se9O

DFT here is VASP in r²SCAN+rVV10.

## The cells

The lattice of Si3Sn2Se9O (F1), in its primitive cell (Å, degrees and fractional coordinates), with the shared sites' fillings O 0.1, Se 0.9; Si 0.6, Sn 0.4
P1; a 4.905, b 15.259, c 17.826, α 112.3, β 90.3, γ 98.9
Si/Sn 0.737 0.006 0.336
O/Se 0.547 0.108 0.113
O/Se 0.984 0.103 0.300
Si/Sn 0.340 0.197 0.062
O/Se 0.165 0.301 0.171
O/Se 0.626 0.295 0.344
Si/Sn 0.446 0.415 0.137
O/Se 0.750 0.507 0.256
O/Se 0.238 0.488 0.412
Si/Sn 0.023 0.574 0.525
O/Se 0.372 0.714 0.323
O/Se 0.847 0.679 0.488
Si/Sn 0.131 0.789 0.601
O/Se 0.951 0.917 0.390
O/Se 0.429 0.887 0.551
Si/Sn 0.720 0.985 0.664
O/Se 0.564 0.109 0.441
O/Se 0.011 0.094 0.618
Si/Sn 0.842 0.207 0.399
O/Se 0.148 0.294 0.503
O/Se 0.621 0.304 0.697
Si/Sn 0.432 0.388 0.458
O/Se 0.720 0.478 0.573
O/Se 0.245 0.495 0.753
Si/Sn 0.044 0.591 0.867
O/Se 0.301 0.671 0.633
O/Se 0.856 0.703 0.824
Si/Sn 0.150 0.815 0.943
O/Se 0.921 0.887 0.720
O/Se 0.462 0.909 0.891
Si/Sn 0.741 0.009 0.003
O/Se 0.544 0.095 0.775
O/Se 0.036 0.104 0.948
Si/Sn 0.836 0.209 0.738
O/Se 0.153 0.298 0.851
O/Se 0.628 0.306 0.021
Si/Sn 0.440 0.397 0.802
O/Se 0.733 0.496 0.921
O/Se 0.250 0.516 0.097
Si/Sn 0.066 0.608 0.210
O/Se 0.336 0.700 0.983
O/Se 0.925 0.716 0.181
Si/Sn 0.171 0.819 0.278
O/Se 0.933 0.913 0.060
O/Se 0.456 0.913 0.228

The last line of VASP's OSZICAR on the fine mesh, in eV for the primitive cell
F1-1, 45 atoms: 1 F= -.65398375E+03 E0= -.65398375E+03  d E =-.847650E-15
F1-80, 45 atoms: 1 F= -.65388354E+03 E0= -.65388354E+03  d E =-.236785E-26
F1-707, 45 atoms: 1 F= -.65369111E+03 E0= -.65369111E+03  d E =-.580222E-15
O4, 45 atoms: 1 F= -.65356504E+03 E0= -.65356504E+03  d E =-.679336E-14
F1-1646, 45 atoms: 1 F= -.65343711E+03 E0= -.65343711E+03  d E =-.352439E-21
O6, 45 atoms: 1 F= -.65312179E+03 E0= -.65312179E+03  d E =-.131894E-23
O7, 45 atoms: 1 F= -.65300687E+03 E0= -.65300687E+03  d E =-.648226E-14
O8, 45 atoms: 1 F= -.65275963E+03 E0= -.65275963E+03  d E =-.336033E-25
O9, 45 atoms: 1 F= -.65270905E+03 E0= -.65270905E+03  d E =-.622535E-17
O10, 45 atoms: 1 F= -.65262002E+03 E0= -.65262002E+03  d E =-.308924E-22
O11, 45 atoms: 1 F= -.65255175E+03 E0= -.65255175E+03  d E =-.852821E-22
O12, 45 atoms: 1 F= -.65254760E+03 E0= -.65254760E+03  d E =-.329595E-11
O13, 45 atoms: 1 F= -.65251983E+03 E0= -.65251983E+03  d E =-.300507E-14
O14, 45 atoms: 1 F= -.65246072E+03 E0= -.65246072E+03  d E =-.328422E-16
O15, 45 atoms: 1 F= -.65238976E+03 E0= -.65238976E+03  d E =-.592739E-26
O16, 45 atoms: 1 F= -.65234037E+03 E0= -.65234037E+03  d E =-.214789E-16
O17, 45 atoms: 1 F= -.65226811E+03 E0= -.65226811E+03  d E =-.136571E-21
O18, 45 atoms: 1 F= -.65213498E+03 E0= -.65213498E+03  d E =-.131263E-21
F1-SQS, 45 atoms: 1 F= -.65065753E+03 E0= -.65065753E+03  d E =-.104231E-11

Orderings in DFT, in meV per atom from the lowest. Those without an earlier name are named O with their rank
| Ordering | Atoms | Space group | Volume (Å³/atom) | Gap in r²SCAN+rVV10 (eV) | DFT | Predicted with it left out |
| --- | --- | --- | --- | --- | --- | --- |
| F1-1 | 45 | P1 | 27.24 | 1.650 | 0.00 | 14.79 |
| F1-80 | 45 | P1 | 27.40 | 1.661 | 2.23 | 8.45 |
| F1-707 | 45 | P1 | 27.38 | 1.638 | 6.50 | 4.32 |
| O4 | 45 | P1 | 27.56 | 1.701 | 9.30 | 10.77 |
| F1-1646 | 45 | P1 | 27.49 | 1.762 | 12.15 | 18.81 |
| O6 | 45 | P1 | 27.79 | 1.720 | 19.15 | 17.80 |
| O7 | 45 | P1 | 27.56 | 1.713 | 21.71 | 23.55 |
| O8 | 45 | P1 | 27.71 | 1.539 | 27.20 | 24.45 |
| O9 | 45 | P1 | 27.48 | 1.625 | 28.33 | 26.99 |
| O10 | 45 | P1 | 27.80 | 1.583 | 30.31 | 20.90 |
| O11 | 45 | P1 | 27.66 | 1.753 | 31.82 | 26.49 |
| O12 | 45 | P1 | 27.60 | 1.473 | 31.91 | 27.11 |
| O13 | 45 | P1 | 27.56 | 1.663 | 32.53 | 37.54 |
| O14 | 45 | P1 | 27.83 | 1.462 | 33.85 | 34.67 |
| O15 | 45 | P1 | 27.52 | 1.591 | 35.42 | 32.34 |
| O16 | 45 | P1 | 27.44 | 1.757 | 36.52 | 36.12 |
| O17 | 45 | P1 | 28.14 | 1.532 | 38.13 | 31.86 |
| O18 | 45 | P1 | 27.58 | 1.597 | 41.08 | 34.33 |
| F1-SQS | 45 | P1 | 27.96 | 1.812 | 73.92 | 88.31 |

## The lowest new orderings as DFT relaxed them

O4: a 4.816, b 15.537, c 18.450, α 114.2, β 88.6, γ 99.7
Sn 0.760 0.027 0.348
Se 0.588 0.094 0.124
Se 0.023 0.163 0.315
Sn 0.319 0.170 0.055
Se 0.134 0.302 0.171
O 0.620 0.314 0.409
Si 0.439 0.397 0.125
Se 0.702 0.492 0.240
Se 0.212 0.457 0.394
Si 0.975 0.550 0.501
Se 0.345 0.723 0.314
Se 0.830 0.663 0.469
Si 0.103 0.758 0.582
Se 0.978 0.915 0.391
Se 0.392 0.855 0.536
Sn 0.719 0.962 0.657
Se 0.556 0.143 0.470
Se 0.039 0.077 0.612
Si 0.820 0.250 0.429
Se 0.140 0.345 0.536
Se 0.633 0.300 0.675
Si 0.454 0.400 0.465
O 0.701 0.486 0.521
Se 0.262 0.528 0.756
Si 0.084 0.619 0.872
Se 0.250 0.644 0.613
Se 0.955 0.738 0.843
Si 0.209 0.826 0.959
Se 0.922 0.846 0.699
O 0.464 0.907 0.952
Si 0.726 0.981 0.013
Se 0.529 0.084 0.780
Se 0.981 0.049 0.938
Sn 0.842 0.200 0.733
Se 0.156 0.305 0.857
Se 0.626 0.293 0.014
Sn 0.456 0.415 0.803
Se 0.792 0.528 0.922
Se 0.277 0.490 0.072
Sn 0.048 0.599 0.193
Se 0.372 0.710 0.983
Se 0.873 0.727 0.163
Si 0.157 0.824 0.274
Se 0.950 0.901 0.065
Se 0.430 0.922 0.227
Energy 9.30 meV per atom.

O6: a 4.807, b 15.480, c 18.524, α 113.1, β 89.2, γ 99.0
Si 0.741 0.967 0.316
Se 0.515 0.084 0.108
Se 0.038 0.066 0.272
Si 0.328 0.179 0.060
Se 0.138 0.273 0.171
Se 0.646 0.294 0.340
Si 0.426 0.386 0.143
Se 0.750 0.465 0.246
Se 0.273 0.511 0.414
Sn 0.052 0.615 0.536
Se 0.359 0.654 0.301
Se 0.857 0.732 0.492
Sn 0.154 0.851 0.613
Se 0.911 0.876 0.371
Se 0.481 0.964 0.567
Si 0.740 0.053 0.682
Se 0.538 0.064 0.424
Se 0.020 0.165 0.649
Sn 0.860 0.190 0.393
Se 0.160 0.289 0.519
Se 0.630 0.363 0.721
Sn 0.457 0.401 0.468
Se 0.746 0.510 0.593
O 0.233 0.513 0.815
Si 0.041 0.592 0.867
Se 0.356 0.735 0.656
Se 0.843 0.667 0.803
Si 0.120 0.775 0.911
Se 0.919 0.959 0.732
Se 0.412 0.868 0.863
Sn 0.730 0.976 0.985
Se 0.542 0.151 0.790
Se 0.060 0.096 0.946
Si 0.836 0.262 0.760
Se 0.137 0.335 0.870
Se 0.598 0.295 0.028
Si 0.419 0.443 0.834
Se 0.726 0.533 0.937
O 0.254 0.465 0.133
Si 0.082 0.546 0.195
O 0.236 0.690 0.930
Se 0.909 0.629 0.133
Sn 0.153 0.767 0.255
Se 0.934 0.857 0.026
Se 0.482 0.872 0.202
Energy 19.15 meV per atom.

## Every temperature

Canonical Monte Carlo (mchammer), cooling 16 boxes of 6×2×2 cells with 1080 shared sites, for about 380 kept sweeps at each temperature. Energies are from the lowest ordering in DFT, and ± is the standard error over the boxes. Vibrations are left out. The random limit has 67.49 meV per atom (its height over that ordering's fitted energy varies by ± 8.22 over refits), and an entropy of 0.4411 k per atom, from which the rest is integrated. Its error grows on cooling, and can take it below zero
| T (K) | Energy (meV/atom) | Heat capacity (k per shared site) | Entropy (k/atom) | Free energy (meV/atom) |
| --- | --- | --- | --- | --- |
| 40000 | 59.84 ± 0.06 | 0.002 ± 0.000 | 0.4399 | −1456.64 |
| 16000 | 50.08 ± 0.06 | 0.011 ± 0.000 | 0.4350 | −549.68 |
| 9000 | 39.15 ± 0.07 | 0.029 ± 0.001 | 0.4240 | −289.68 |
| 6000 | 29.21 ± 0.06 | 0.048 ± 0.001 | 0.4080 | −181.72 |
| 4000 | 19.17 ± 0.05 | 0.064 ± 0.002 | 0.3837 | −113.09 |
| 3000 | 13.15 ± 0.04 | 0.074 ± 0.001 | 0.3633 | −80.78 |
| 2400 | 9.38 ± 0.03 | 0.075 ± 0.001 | 0.3469 | −62.37 |
| 2000 | 6.79 ± 0.02 | 0.076 ± 0.002 | 0.3332 | −50.63 |
| 1700 | 4.84 ± 0.02 | 0.078 ± 0.002 | 0.3208 | −42.16 |
| 1450 | 3.13 ± 0.03 | 0.085 ± 0.002 | 0.3081 | −35.37 |
| 1200 | 1.28 ± 0.02 | 0.095 ± 0.002 | 0.2918 | −28.90 |
| 1050 | 0.08 ± 0.02 | 0.098 ± 0.002 | 0.2794 | −25.20 |
| 900 | −1.21 ± 0.02 | 0.100 ± 0.002 | 0.2639 | −21.68 |
| 780 | −2.34 ± 0.01 | 0.110 ± 0.002 | 0.2482 | −19.03 |
| 680 | −3.33 ± 0.01 | 0.113 ± 0.002 | 0.2325 | −16.95 |
| 657 | −3.56 ± 0.01 | 0.115 ± 0.002 | 0.2285 | −16.49 |
| 631 | −3.81 ± 0.01 | 0.120 ± 0.001 | 0.2239 | −15.99 |
| 600 | −4.13 ± 0.01 | 0.117 ± 0.001 | 0.2179 | −15.40 |
| 579 | −4.35 ± 0.00 | 0.116 ± 0.001 | 0.2136 | −15.01 |
| 552 | −4.61 ± 0.01 | 0.119 ± 0.002 | 0.2081 | −14.51 |
| 520 | −4.95 ± 0.01 | 0.119 ± 0.002 | 0.2008 | −13.95 |
| 500 | −5.15 ± 0.01 | 0.118 ± 0.001 | 0.1963 | −13.61 |
| 473 | −5.42 ± 0.00 | 0.115 ± 0.002 | 0.1898 | −13.16 |
| 450 | −5.64 ± 0.01 | 0.114 ± 0.001 | 0.1842 | −12.79 |
| 421 | −5.93 ± 0.01 | 0.112 ± 0.002 | 0.1765 | −12.34 |
| 390 | −6.23 ± 0.01 | 0.108 ± 0.002 | 0.1681 | −11.88 |
| 340 | −6.66 ± 0.01 | 0.094 ± 0.002 | 0.1543 | −11.18 |
| 300 | −6.99 ± 0.01 | 0.084 ± 0.002 | 0.1422 | −10.67 |
| 260 | −7.26 ± 0.01 | 0.076 ± 0.003 | 0.1309 | −10.20 |
| 225 | −7.51 ± 0.01 | 0.064 ± 0.002 | 0.1190 | −9.82 |
| 195 | −7.66 ± 0.01 | 0.054 ± 0.001 | 0.1107 | −9.52 |
| 170 | −7.79 ± 0.02 | 0.045 ± 0.002 | 0.1024 | −9.29 |
| 145 | −7.88 ± 0.01 | 0.038 ± 0.002 | 0.0957 | −9.08 |
| 125 | −7.95 ± 0.01 | 0.034 ± 0.001 | 0.0893 | −8.92 |
| 105 | −8.01 ± 0.01 | 0.033 ± 0.002 | 0.0833 | −8.77 |
| 90 | −8.05 ± 0.01 | 0.030 ± 0.001 | 0.0785 | −8.66 |
| 75 | −8.09 ± 0.01 | 0.028 ± 0.002 | 0.0726 | −8.56 |
| 62 | −8.12 ± 0.01 | 0.025 ± 0.002 | 0.0675 | −8.48 |
| 50 | −8.15 ± 0.01 | 0.017 ± 0.001 | 0.0622 | −8.42 |
| 40 | −8.16 ± 0.01 | 0.016 ± 0.001 | 0.0583 | −8.37 |

Order of O/Se in those boxes. α is the Warren–Cowley parameter of a shell, with its number of neighbours: negative where unlike neighbours are commoner than by chance. The strongest wave's share of the occupations' variance, and the correlation beyond a quarter of the box along each axis (a root mean square), are near 0 without long-range order. Both leave out the order that comes from each element's preference for kinds of site, which the next table has, so they are also 0 in a crystal that is fully ordered in that way
| T (K) | α at 3.24 Å (0.0667) | α at 3.35 Å (0.0667) | α at 3.40 Å (0.0667) | α at 3.46 Å (0.0667) | α at 3.48 Å (0.0667) | Strongest wave | Far along a | Far along b | Far along c |
| --- | --- | --- | --- | --- | --- | --- | --- | --- | --- |
| 40000 | 0.044 | 0.040 | −0.009 | 0.053 | 0.017 | 0.106 | 0.06 | 0.06 | 0.05 |
| 16000 | 0.153 | 0.096 | 0.036 | 0.112 | 0.053 | 0.106 | 0.06 | 0.06 | 0.06 |
| 9000 | 0.253 | 0.190 | 0.078 | 0.230 | 0.126 | 0.106 | 0.06 | 0.05 | 0.05 |
| 6000 | 0.415 | 0.289 | 0.129 | 0.340 | 0.205 | 0.106 | 0.06 | 0.05 | 0.06 |
| 4000 | 0.573 | 0.407 | 0.192 | 0.463 | 0.310 | 0.106 | 0.06 | 0.06 | 0.06 |
| 3000 | 0.704 | 0.499 | 0.287 | 0.571 | 0.403 | 0.106 | 0.06 | 0.06 | 0.06 |
| 2400 | 0.791 | 0.620 | 0.334 | 0.667 | 0.468 | 0.104 | 0.06 | 0.06 | 0.06 |
| 2000 | 0.875 | 0.697 | 0.388 | 0.747 | 0.548 | 0.103 | 0.06 | 0.06 | 0.06 |
| 1700 | 0.909 | 0.778 | 0.437 | 0.814 | 0.614 | 0.101 | 0.06 | 0.06 | 0.06 |
| 1450 | 0.945 | 0.850 | 0.486 | 0.863 | 0.684 | 0.099 | 0.06 | 0.06 | 0.06 |
| 1200 | 0.978 | 0.916 | 0.560 | 0.929 | 0.748 | 0.095 | 0.06 | 0.06 | 0.06 |
| 1050 | 0.986 | 0.953 | 0.620 | 0.955 | 0.814 | 0.092 | 0.06 | 0.06 | 0.06 |
| 900 | 0.996 | 0.974 | 0.677 | 0.973 | 0.868 | 0.087 | 0.05 | 0.06 | 0.05 |
| 780 | 0.997 | 0.989 | 0.737 | 0.988 | 0.901 | 0.084 | 0.05 | 0.06 | 0.05 |
| 680 | 1.000 | 0.996 | 0.797 | 0.995 | 0.942 | 0.079 | 0.05 | 0.05 | 0.05 |
| 657 | 1.000 | 0.997 | 0.809 | 0.995 | 0.947 | 0.078 | 0.05 | 0.05 | 0.05 |
| 631 | 1.000 | 0.997 | 0.828 | 0.997 | 0.949 | 0.077 | 0.05 | 0.05 | 0.05 |
| 600 | 1.000 | 0.998 | 0.844 | 0.997 | 0.959 | 0.075 | 0.05 | 0.05 | 0.05 |
| 579 | 1.000 | 0.999 | 0.860 | 0.998 | 0.967 | 0.075 | 0.05 | 0.05 | 0.05 |
| 552 | 1.000 | 0.999 | 0.877 | 0.998 | 0.973 | 0.073 | 0.05 | 0.05 | 0.05 |
| 520 | 1.000 | 0.999 | 0.898 | 0.999 | 0.978 | 0.071 | 0.05 | 0.05 | 0.05 |
| 500 | 1.000 | 1.000 | 0.908 | 0.999 | 0.982 | 0.070 | 0.05 | 0.05 | 0.05 |
| 473 | 1.000 | 1.000 | 0.926 | 1.000 | 0.986 | 0.069 | 0.05 | 0.05 | 0.05 |
| 450 | 1.000 | 1.000 | 0.935 | 1.000 | 0.990 | 0.068 | 0.05 | 0.05 | 0.05 |
| 421 | 1.000 | 1.000 | 0.947 | 1.000 | 0.993 | 0.066 | 0.05 | 0.05 | 0.05 |
| 390 | 1.000 | 1.000 | 0.964 | 1.000 | 0.995 | 0.066 | 0.05 | 0.05 | 0.05 |
| 340 | 1.000 | 1.000 | 0.982 | 1.000 | 0.999 | 0.064 | 0.04 | 0.05 | 0.04 |
| 300 | 1.000 | 1.000 | 0.991 | 1.000 | 1.000 | 0.060 | 0.04 | 0.04 | 0.04 |
| 260 | 1.000 | 1.000 | 0.997 | 1.000 | 1.000 | 0.058 | 0.04 | 0.04 | 0.04 |
| 225 | 1.000 | 1.000 | 0.999 | 1.000 | 1.000 | 0.057 | 0.04 | 0.04 | 0.04 |
| 195 | 1.000 | 1.000 | 1.000 | 1.000 | 1.000 | 0.057 | 0.04 | 0.04 | 0.04 |
| 170 | 1.000 | 1.000 | 1.000 | 1.000 | 1.000 | 0.059 | 0.05 | 0.05 | 0.04 |
| 145 | 1.000 | 1.000 | 1.000 | 1.000 | 1.000 | 0.057 | 0.05 | 0.05 | 0.04 |
| 125 | 1.000 | 1.000 | 1.000 | 1.000 | 1.000 | 0.057 | 0.05 | 0.04 | 0.04 |
| 105 | 1.000 | 1.000 | 1.000 | 1.000 | 1.000 | 0.057 | 0.05 | 0.04 | 0.04 |
| 90 | 1.000 | 1.000 | 1.000 | 1.000 | 1.000 | 0.057 | 0.05 | 0.04 | 0.04 |
| 75 | 1.000 | 1.000 | 1.000 | 1.000 | 1.000 | 0.057 | 0.05 | 0.04 | 0.04 |
| 62 | 1.000 | 1.000 | 1.000 | 1.000 | 1.000 | 0.056 | 0.05 | 0.04 | 0.04 |
| 50 | 1.000 | 1.000 | 1.000 | 1.000 | 1.000 | 0.056 | 0.05 | 0.04 | 0.04 |
| 40 | 1.000 | 1.000 | 1.000 | 1.000 | 1.000 | 0.055 | 0.05 | 0.04 | 0.04 |

Order of Si/Sn in those boxes. α is the Warren–Cowley parameter of a shell, with its number of neighbours: negative where unlike neighbours are commoner than by chance. The strongest wave's share of the occupations' variance, and the correlation beyond a quarter of the box along each axis (a root mean square), are near 0 without long-range order. Both leave out the order that comes from each element's preference for kinds of site, which the next table has, so they are also 0 in a crystal that is fully ordered in that way
| T (K) | α at 2.81 Å (0.133) | α at 2.94 Å (0.133) | α at 2.99 Å (0.133) | α at 3.03 Å (0.133) | α at 3.11 Å (0.133) | Strongest wave | Far along a | Far along b | Far along c |
| --- | --- | --- | --- | --- | --- | --- | --- | --- | --- |
| 40000 | 0.000 | −0.011 | 0.005 | −0.013 | 0.002 | 0.117 | 0.07 | 0.07 | 0.07 |
| 16000 | 0.007 | 0.020 | 0.006 | 0.010 | 0.006 | 0.117 | 0.07 | 0.07 | 0.07 |
| 9000 | −0.004 | 0.043 | 0.032 | 0.036 | 0.033 | 0.118 | 0.07 | 0.07 | 0.07 |
| 6000 | 0.000 | 0.064 | 0.019 | 0.055 | 0.065 | 0.117 | 0.07 | 0.07 | 0.06 |
| 4000 | −0.017 | 0.069 | 0.023 | 0.082 | 0.061 | 0.115 | 0.07 | 0.07 | 0.07 |
| 3000 | −0.052 | 0.067 | 0.020 | 0.118 | 0.047 | 0.115 | 0.07 | 0.07 | 0.07 |
| 2400 | −0.084 | 0.058 | −0.006 | 0.139 | 0.040 | 0.114 | 0.07 | 0.07 | 0.06 |
| 2000 | −0.137 | 0.035 | −0.024 | 0.178 | 0.026 | 0.112 | 0.07 | 0.07 | 0.07 |
| 1700 | −0.163 | 0.020 | −0.049 | 0.209 | 0.007 | 0.110 | 0.06 | 0.07 | 0.06 |
| 1450 | −0.184 | 0.016 | −0.092 | 0.252 | 0.014 | 0.108 | 0.06 | 0.06 | 0.06 |
| 1200 | −0.264 | −0.015 | −0.111 | 0.321 | 0.021 | 0.104 | 0.06 | 0.06 | 0.06 |
| 1050 | −0.298 | −0.018 | −0.133 | 0.345 | 0.026 | 0.102 | 0.06 | 0.06 | 0.06 |
| 900 | −0.368 | −0.028 | −0.148 | 0.403 | 0.039 | 0.099 | 0.06 | 0.06 | 0.06 |
| 780 | −0.438 | −0.030 | −0.166 | 0.458 | 0.059 | 0.095 | 0.06 | 0.06 | 0.06 |
| 680 | −0.510 | −0.028 | −0.178 | 0.492 | 0.087 | 0.091 | 0.05 | 0.06 | 0.05 |
| 657 | −0.533 | −0.032 | −0.180 | 0.505 | 0.088 | 0.090 | 0.05 | 0.06 | 0.06 |
| 631 | −0.552 | −0.031 | −0.187 | 0.520 | 0.102 | 0.089 | 0.05 | 0.05 | 0.06 |
| 600 | −0.589 | −0.037 | −0.202 | 0.526 | 0.112 | 0.088 | 0.05 | 0.05 | 0.05 |
| 579 | −0.607 | −0.036 | −0.194 | 0.547 | 0.117 | 0.087 | 0.05 | 0.05 | 0.05 |
| 552 | −0.643 | −0.035 | −0.198 | 0.552 | 0.128 | 0.085 | 0.05 | 0.05 | 0.05 |
| 520 | −0.678 | −0.033 | −0.203 | 0.563 | 0.141 | 0.084 | 0.05 | 0.05 | 0.05 |
| 500 | −0.703 | −0.037 | −0.206 | 0.575 | 0.153 | 0.083 | 0.05 | 0.05 | 0.05 |
| 473 | −0.742 | −0.038 | −0.211 | 0.589 | 0.167 | 0.082 | 0.05 | 0.05 | 0.05 |
| 450 | −0.765 | −0.039 | −0.213 | 0.591 | 0.179 | 0.081 | 0.05 | 0.05 | 0.05 |
| 421 | −0.805 | −0.041 | −0.218 | 0.608 | 0.194 | 0.079 | 0.05 | 0.05 | 0.05 |
| 390 | −0.848 | −0.041 | −0.242 | 0.618 | 0.225 | 0.078 | 0.05 | 0.05 | 0.05 |
| 340 | −0.914 | −0.054 | −0.244 | 0.648 | 0.253 | 0.075 | 0.05 | 0.05 | 0.05 |
| 300 | −0.966 | −0.062 | −0.296 | 0.661 | 0.302 | 0.071 | 0.05 | 0.05 | 0.05 |
| 260 | −1.010 | −0.069 | −0.288 | 0.690 | 0.344 | 0.069 | 0.05 | 0.05 | 0.04 |
| 225 | −1.035 | −0.096 | −0.378 | 0.691 | 0.394 | 0.065 | 0.05 | 0.04 | 0.05 |
| 195 | −1.058 | −0.115 | −0.369 | 0.740 | 0.461 | 0.064 | 0.04 | 0.04 | 0.04 |
| 170 | −1.070 | −0.145 | −0.410 | 0.763 | 0.517 | 0.063 | 0.05 | 0.05 | 0.04 |
| 145 | −1.077 | −0.198 | −0.428 | 0.790 | 0.599 | 0.062 | 0.05 | 0.05 | 0.04 |
| 125 | −1.081 | −0.217 | −0.431 | 0.814 | 0.678 | 0.059 | 0.04 | 0.04 | 0.04 |
| 105 | −1.083 | −0.250 | −0.435 | 0.859 | 0.746 | 0.058 | 0.05 | 0.04 | 0.04 |
| 90 | −1.083 | −0.278 | −0.427 | 0.884 | 0.819 | 0.057 | 0.04 | 0.04 | 0.04 |
| 75 | −1.083 | −0.313 | −0.421 | 0.926 | 0.889 | 0.056 | 0.05 | 0.04 | 0.04 |
| 62 | −1.083 | −0.348 | −0.421 | 0.956 | 0.937 | 0.055 | 0.04 | 0.04 | 0.04 |
| 50 | −1.083 | −0.381 | −0.421 | 0.981 | 0.979 | 0.055 | 0.04 | 0.04 | 0.04 |
| 40 | −1.083 | −0.385 | −0.421 | 0.993 | 0.994 | 0.055 | 0.04 | 0.04 | 0.04 |

The three sizes side by side, as 4×1×1 / 4×2×2 / 6×2×2 cells, with about 2667 / 902 / 380 kept sweeps at each temperature. A larger box whose energy stays above a smaller one's may have fallen out of equilibrium, and its entropy is then too high
| T (K) | Energy (meV/atom) | Heat capacity (k per shared site) | Strongest wave of O/Se |
| --- | --- | --- | --- |
| 40000 | 59.81 / 59.68 / 59.84 | 0.00 / 0.00 / 0.00 | 0.51 / 0.15 / 0.11 |
| 16000 | 50.20 / 50.08 / 50.08 | 0.01 / 0.01 / 0.01 | 0.51 / 0.15 / 0.11 |
| 9000 | 39.24 / 39.05 / 39.15 | 0.03 / 0.03 / 0.03 | 0.50 / 0.15 / 0.11 |
| 6000 | 29.34 / 29.31 / 29.21 | 0.05 / 0.05 / 0.05 | 0.50 / 0.15 / 0.11 |
| 4000 | 19.27 / 19.26 / 19.17 | 0.07 / 0.07 / 0.06 | 0.49 / 0.15 / 0.11 |
| 3000 | 13.12 / 13.16 / 13.15 | 0.07 / 0.07 / 0.07 | 0.48 / 0.15 / 0.11 |
| 2400 | 9.32 / 9.33 / 9.38 | 0.07 / 0.07 / 0.08 | 0.47 / 0.14 / 0.10 |
| 2000 | 6.72 / 6.88 / 6.79 | 0.08 / 0.08 / 0.08 | 0.46 / 0.14 / 0.10 |
| 1700 | 4.64 / 4.85 / 4.84 | 0.08 / 0.08 / 0.08 | 0.44 / 0.14 / 0.10 |
| 1450 | 3.01 / 3.07 / 3.13 | 0.08 / 0.08 / 0.09 | 0.43 / 0.13 / 0.10 |
| 1200 | 1.16 / 1.24 / 1.28 | 0.09 / 0.09 / 0.10 | 0.40 / 0.13 / 0.09 |
| 1050 | −0.12 / 0.02 / 0.08 | 0.10 / 0.09 / 0.10 | 0.38 / 0.12 / 0.09 |
| 900 | −1.28 / −1.25 / −1.21 | 0.11 / 0.10 / 0.10 | 0.36 / 0.12 / 0.09 |
| 780 | −2.45 / −2.37 / −2.34 | 0.11 / 0.11 / 0.11 | 0.34 / 0.11 / 0.08 |
| 680 | −3.40 / −3.33 / −3.33 | 0.11 / 0.11 / 0.11 | 0.32 / 0.11 / 0.08 |
| 657 | −3.70 / −3.54 / −3.56 | 0.11 / 0.12 / 0.12 | 0.31 / 0.10 / 0.08 |
| 631 | −3.94 / −3.81 / −3.81 | 0.12 / 0.12 / 0.12 | 0.30 / 0.10 / 0.08 |
| 600 | −4.27 / −4.15 / −4.13 | 0.12 / 0.12 / 0.12 | 0.30 / 0.10 / 0.08 |
| 579 | −4.43 / −4.35 / −4.35 | 0.12 / 0.12 / 0.12 | 0.30 / 0.10 / 0.07 |
| 552 | −4.71 / −4.63 / −4.61 | 0.12 / 0.12 / 0.12 | 0.28 / 0.10 / 0.07 |
| 520 | −5.06 / −4.96 / −4.95 | 0.12 / 0.11 / 0.12 | 0.28 / 0.09 / 0.07 |
| 500 | −5.24 / −5.17 / −5.15 | 0.12 / 0.12 / 0.12 | 0.28 / 0.09 / 0.07 |
| 473 | −5.50 / −5.44 / −5.42 | 0.11 / 0.11 / 0.12 | 0.27 / 0.09 / 0.07 |
| 450 | −5.75 / −5.66 / −5.64 | 0.11 / 0.11 / 0.11 | 0.26 / 0.09 / 0.07 |
| 421 | −6.04 / −5.96 / −5.93 | 0.11 / 0.11 / 0.11 | 0.26 / 0.09 / 0.07 |
| 390 | −6.29 / −6.22 / −6.23 | 0.10 / 0.11 / 0.11 | 0.25 / 0.09 / 0.07 |
| 340 | −6.74 / −6.67 / −6.66 | 0.10 / 0.10 / 0.09 | 0.24 / 0.08 / 0.06 |
| 300 | −7.07 / −7.00 / −6.99 | 0.08 / 0.08 / 0.08 | 0.24 / 0.08 / 0.06 |
| 260 | −7.32 / −7.27 / −7.26 | 0.08 / 0.07 / 0.08 | 0.24 / 0.08 / 0.06 |
| 225 | −7.50 / −7.48 / −7.51 | 0.07 / 0.07 / 0.06 | 0.21 / 0.07 / 0.06 |
| 195 | −7.66 / −7.63 / −7.66 | 0.05 / 0.05 / 0.05 | 0.20 / 0.07 / 0.06 |
| 170 | −7.77 / −7.74 / −7.79 | 0.04 / 0.05 / 0.05 | 0.19 / 0.07 / 0.06 |
| 145 | −7.87 / −7.86 / −7.88 | 0.04 / 0.04 / 0.04 | 0.20 / 0.07 / 0.06 |
| 125 | −7.93 / −7.92 / −7.95 | 0.03 / 0.04 / 0.03 | 0.19 / 0.07 / 0.06 |
| 105 | −7.99 / −7.98 / −8.01 | 0.03 / 0.03 / 0.03 | 0.19 / 0.07 / 0.06 |
| 90 | −8.02 / −8.03 / −8.05 | 0.03 / 0.03 / 0.03 | 0.19 / 0.07 / 0.06 |
| 75 | −8.06 / −8.07 / −8.09 | 0.03 / 0.03 / 0.03 | 0.19 / 0.07 / 0.06 |
| 62 | −8.10 / −8.11 / −8.12 | 0.03 / 0.03 / 0.03 | 0.18 / 0.07 / 0.06 |
| 50 | −8.12 / −8.13 / −8.15 | 0.02 / 0.03 / 0.02 | 0.18 / 0.06 / 0.06 |
| 40 | −8.14 / −8.15 / −8.16 | 0.02 / 0.02 / 0.02 | 0.18 / 0.06 / 0.06 |
